# More states and competing phases in DFT: Tb2H5Cl

DFT here is VASP in r²SCAN+rVV10.

S690, as DFT relaxed it:
P21/m; a 5.052, b 3.672, c 9.835, α 90.0, β 90.6, γ 90.0
Tb 2e 0.742 0.750 0.681
Tb 2e 0.746 0.750 0.095
H 2e 0.012 0.750 0.269
H 2e 0.552 0.250 0.162
H 2e 0.019 0.250 0.112
H 2e 0.528 0.250 0.727
H 2e 0.316 0.750 0.043
Cl 2e 0.249 0.750 0.540
Tb has 10 H/Cl at 2.15–2.92 Å (uncounted ones from 2.93).

The relaxation of S690 on the coarser k-mesh, printed by the script:
step   energy/eV  volume/Å³  force/(eV/Å)  pressure/GPa  cycles
   1  -186.04883    178.587        0.1069         0.891       8
   2  -186.06624     182.18        0.1334        -0.362      10
   3   -186.0741    182.609        0.0381         -0.04       8
   4  -186.07487    182.461        0.0178        -0.088      10

VASP's OSZICAR for S690, on the final 6×5×3 k-mesh:
       N       E                     dE             d eps       ncg     rms          rms(c)
DAV:   1    -0.186083197583E+03   -0.18608E+03   -0.23539E+00  3954   0.792E+00    0.259E+00
DAV:   2    -0.186083635328E+03   -0.43775E-03   -0.65601E-02  4504   0.108E+00    0.176E+00
DAV:   3    -0.186079717536E+03    0.39178E-02   -0.24667E-02  4048   0.632E-01    0.272E-01
DAV:   4    -0.186079827646E+03   -0.11011E-03   -0.27882E-03  3824   0.227E-01    0.166E-01
DAV:   5    -0.186079736972E+03    0.90674E-04   -0.41939E-04  4232   0.880E-02    0.396E-02
DAV:   6    -0.186079742626E+03   -0.56547E-05   -0.11513E-04  3944   0.427E-02    0.165E-02
DAV:   7    -0.186079739434E+03    0.31926E-05   -0.48759E-06  2472   0.107E-02
   1 F= -.18607974E+03 E0= -.18607974E+03  d E =-.262224E-11

Tb5H13Cl2, as DFT relaxed it:
Cm; a 6.376, b 11.044, c 19.800, α 90.0, β 96.2, γ 90.0
Tb 2a 0.077 0.000 0.239
Tb 4b 0.469 0.333 0.405
Tb 2a 0.248 0.000 0.738
Tb 2a 0.964 0.000 0.904
Tb 4b 0.355 0.335 0.072
Tb 4b 0.581 0.835 0.239
Tb 4b 0.745 0.835 0.738
Tb 4b 0.469 0.835 0.904
Tb 2a 0.467 0.000 0.405
Tb 2a 0.361 0.000 0.072
H 4b 0.250 0.833 0.250
H 4b 0.419 0.345 0.293
H 2a 0.130 0.000 0.354
H 4b 0.298 0.833 0.396
H 2a 0.914 0.000 0.790
H 4b 0.585 0.333 0.757
H 2a 0.264 0.000 0.851
H 4b 0.640 0.333 0.920
H 2a 0.351 0.000 0.957
H 2a 0.030 0.000 0.018
H 2a 0.007 0.000 0.125
H 4b 0.195 0.833 0.087
H 4b 0.406 0.322 0.186
H 4b 0.612 0.827 0.354
H 4b 0.437 0.841 0.790
H 4b 0.793 0.824 0.851
H 4b 0.802 0.850 0.957
H 4b 0.494 0.821 0.018
H 4b 0.558 0.850 0.125
H 2a 0.739 0.000 0.218
H 2a 0.454 0.000 0.293
H 2a 0.795 0.000 0.386
H 2a 0.580 0.000 0.741
H 2a 0.627 0.000 0.882
H 2a 0.683 0.000 0.049
H 2a 0.372 0.000 0.186
Cl 2a 0.161 0.000 0.496
Cl 2a 0.889 0.000 0.648
Cl 4b 0.667 0.835 0.496
Cl 4b 0.379 0.830 0.648
Tb has 10 or 11 H/Cl at 2.11–2.79 Å (uncounted ones from 2.58).

The relaxation of Tb5H13Cl2 on the coarser k-mesh, printed by the script:
step   energy/eV  volume/Å³  force/(eV/Å)  pressure/GPa  cycles
   1  -693.61969    686.114        0.1603         0.665      21
   2  -693.62648    697.382         0.157        -0.178      10
   3  -693.65931    694.922        0.0758        -0.213      11
   4   -693.6587    691.334        0.0899         0.025      10
   5    -693.669    692.642        0.0539        -0.081      11
   6  -693.67084     693.17        0.0233        -0.126      10

VASP's OSZICAR for Tb5H13Cl2, on the final 4×4×2 k-mesh:
       N       E                     dE             d eps       ncg     rms          rms(c)
DAV:   1    -0.693713195401E+03   -0.69371E+03   -0.86427E+00  5745   0.806E+00    0.498E+00
DAV:   2    -0.693710785970E+03    0.24094E-02   -0.22142E-01  6705   0.107E+00    0.342E+00
DAV:   3    -0.693691445132E+03    0.19341E-01   -0.95529E-02  6150   0.634E-01    0.428E-01
DAV:   4    -0.693691239217E+03    0.20591E-03   -0.58568E-03  6510   0.209E-01    0.342E-01
DAV:   5    -0.693690990590E+03    0.24863E-03   -0.21056E-03  6405   0.917E-02    0.151E-01
DAV:   6    -0.693690961552E+03    0.29038E-04   -0.31510E-04  5820   0.426E-02    0.634E-02
DAV:   7    -0.693690931493E+03    0.30058E-04   -0.45329E-05  5100   0.165E-02    0.185E-02
DAV:   8    -0.693690932070E+03   -0.57706E-06   -0.10367E-05  3180   0.860E-03
   1 F= -.69369093E+03 E0= -.69369093E+03  d E =-.171847E-16
